# The linear electro-optic effect: Cs6KTlZn6Au4Cl24, polymorph F1

The nominal charges in Cs6KTlZn6Au4Cl24 are Cs +1, K +1, Tl +1, Zn +2, Au +1 and Cl -1.

The state of this polymorph that was run is F1-1.

The modes are from r²SCAN+rVV10, and the response to a field from r²SCAN, in our DFT code.

A field changes the inverse of ε∞ by r times the field, which is the linear electro-optic effect. In a field too fast for the crystal to change its shape, r has two parts. The electrons' is −4d/n⁴ along a principal axis, from the second-harmonic tensor d that was calculated with the piezoelectricity. In pm/V, with the light's pairs xx, yy, zz, yz, xz and xy as rows and the field along x, y and z as columns, it is:

```
 0.002  -0.087   0.059
 0.256  -0.252   0.020
 0.235   0.150  -0.037
 0.093   0.018   0.149
 0.057   0.090   0.229
-0.089   0.249   0.091
```

The ions' part comes from modes that both carry a dipole p and have a Raman tensor R. A field E moves the mode by p·E/ω², which changes ε∞ by 4πR/V times that. The dipoles and tensors are those calculated for the infrared and Raman spectra. Each mode gives the following to r₅₁, the largest entry of the whole, and to its own largest entry, in pm/V:

| cm⁻¹ | Symmetry | Size of p (e/√amu) | Size of R (Å²/√amu) | To r₅₁ | Its largest |
| --- | --- | --- | --- | --- | --- |
| 16.1 | A | 0.0581 | 0.321 | 1.0224 | 1.0224 |
| 20.7 | A | 0.0791 | 0.215 | 0.1840 | 0.7406 |
| 22.8 | A | 0.0480 | 0.168 | -0.0321 | 0.2508 |
| 24.2 | A | 0.0405 | 0.228 | -0.0442 | 0.2247 |
| 24.8 | A | 0.0454 | 0.223 | 0.1557 | 0.1928 |
| 26.0 | A | 0.0548 | 0.158 | -0.0293 | 0.2373 |
| 26.8 | A | 0.0346 | 0.175 | 0.0607 | 0.0960 |
| 27.2 | A | 0.0635 | 0.188 | 0.0030 | 0.2520 |
| 28.0 | A | 0.0601 | 0.122 | -0.0158 | 0.1726 |
| 31.0 | A | 0.0815 | 0.186 | 0.2193 | 0.2193 |
| 32.9 | A | 0.0183 | 0.163 | 0.0010 | 0.0570 |
| 34.1 | A | 0.0562 | 0.222 | 0.0637 | 0.1240 |
| 35.0 | A | 0.0642 | 0.361 | 0.0839 | 0.3748 |
| 35.8 | A | 0.0568 | 0.182 | -0.0030 | 0.1685 |
| 36.1 | A | 0.0386 | 0.267 | 0.0602 | 0.1541 |
| 39.1 | A | 0.0282 | 0.265 | 0.0261 | 0.0845 |
| 40.0 | A | 0.0387 | 0.302 | 0.0362 | 0.1022 |
| 41.1 | A | 0.0443 | 0.158 | 0.0184 | 0.0794 |
| 42.9 | A | 0.0478 | 0.244 | -0.0223 | 0.1232 |
| 44.0 | A | 0.0770 | 0.116 | 0.0100 | 0.0668 |
| 44.7 | A | 0.0457 | 0.259 | 0.0238 | 0.0975 |
| 45.3 | A | 0.0499 | 0.224 | -0.0132 | 0.1028 |
| 46.0 | A | 0.0400 | 0.236 | -0.0306 | 0.0440 |
| 48.1 | A | 0.0526 | 0.287 | 0.0310 | 0.1456 |
| 48.9 | A | 0.0570 | 0.213 | 0.0529 | 0.0667 |
| 49.7 | A | 0.0286 | 0.140 | -0.0025 | 0.0421 |
| 51.4 | A | 0.0590 | 0.327 | 0.0182 | 0.1459 |
| 53.2 | A | 0.0181 | 0.297 | 0.0001 | 0.0320 |
| 54.3 | A | 0.0753 | 0.478 | 0.0393 | 0.1576 |
| 54.7 | A | 0.0865 | 0.270 | 0.0280 | 0.1891 |
| 57.3 | A | 0.0763 | 0.344 | -0.0954 | 0.1084 |
| 57.9 | A | 0.1047 | 0.273 | 0.0668 | 0.1285 |
| 58.9 | A | 0.0980 | 0.229 | -0.0145 | 0.1020 |
| 60.2 | A | 0.0839 | 0.342 | -0.0010 | 0.0962 |
| 61.4 | A | 0.1004 | 0.417 | 0.0187 | 0.1954 |
| 62.5 | A | 0.0651 | 0.187 | 0.0208 | 0.0371 |
| 63.2 | A | 0.1055 | 0.380 | -0.0321 | 0.1946 |
| 64.4 | A | 0.0222 | 0.322 | 0.0108 | 0.0267 |
| 67.2 | A | 0.0823 | 0.114 | 0.0013 | 0.0556 |
| 67.9 | A | 0.1276 | 0.311 | -0.0422 | 0.1528 |
| 71.2 | A | 0.1464 | 0.264 | 0.0075 | 0.1159 |
| 71.7 | A | 0.1014 | 0.249 | -0.0147 | 0.1050 |
| 72.4 | A | 0.0446 | 0.351 | -0.0020 | 0.0400 |
| 75.1 | A | 0.0849 | 0.402 | 0.0094 | 0.0912 |
| 77.8 | A | 0.1870 | 0.405 | 0.1147 | 0.1721 |
| 79.1 | A | 0.1078 | 0.183 | 0.0073 | 0.0466 |
| 80.2 | A | 0.0985 | 0.536 | -0.0379 | 0.1936 |
| 81.9 | A | 0.1835 | 0.360 | -0.0704 | 0.1241 |
| 84.0 | A | 0.1207 | 0.384 | -0.0135 | 0.0683 |
| 85.1 | A | 0.1099 | 0.298 | -0.0028 | 0.0468 |
| 86.3 | A | 0.0746 | 0.456 | -0.0079 | 0.0704 |
| 87.4 | A | 0.0881 | 0.280 | 0.0007 | 0.0535 |
| 89.8 | A | 0.1042 | 0.267 | 0.0218 | 0.0402 |
| 90.0 | A | 0.0322 | 0.280 | -0.0032 | 0.0130 |
| 91.1 | A | 0.0670 | 0.292 | 0.0114 | 0.0566 |
| 92.3 | A | 0.0753 | 0.670 | 0.0295 | 0.0598 |
| 94.7 | A | 0.0600 | 0.436 | 0.0353 | 0.0353 |
| 97.2 | A | 0.1772 | 0.345 | 0.0008 | 0.0960 |
| 98.0 | A | 0.0975 | 0.265 | -0.0004 | 0.0414 |
| 101.6 | A | 0.1207 | 0.517 | 0.0433 | 0.0951 |
| 102.3 | A | 0.0954 | 0.444 | 0.0054 | 0.0531 |
| 106.4 | A | 0.1140 | 0.246 | 0.0144 | 0.0244 |
| 107.4 | A | 0.1100 | 0.394 | -0.0225 | 0.0533 |
| 108.7 | A | 0.2332 | 0.472 | 0.0063 | 0.1427 |
| 109.8 | A | 0.2121 | 0.432 | 0.0101 | 0.1130 |
| 111.0 | A | 0.0795 | 0.621 | -0.0106 | 0.0643 |
| 112.3 | A | 0.0301 | 0.198 | 0.0007 | 0.0077 |
| 114.0 | A | 0.3376 | 0.577 | 0.1226 | 0.1901 |
| 115.0 | A | 0.2573 | 0.804 | -0.0180 | 0.2962 |
| 118.1 | A | 0.1984 | 0.665 | 0.0030 | 0.0874 |
| 119.8 | A | 0.1043 | 0.657 | -0.0015 | 0.0641 |
| 121.2 | A | 0.2071 | 0.311 | -0.0069 | 0.0588 |
| 122.0 | A | 0.1939 | 0.469 | -0.0461 | 0.0895 |
| 125.7 | A | 0.3471 | 0.674 | -0.0603 | 0.2298 |
| 126.8 | A | 0.0952 | 0.420 | 0.0183 | 0.0288 |
| 128.8 | A | 0.1266 | 0.686 | -0.0419 | 0.0884 |
| 132.7 | A | 0.2574 | 0.454 | 0.0356 | 0.0774 |
| 133.6 | A | 0.2293 | 0.580 | 0.0086 | 0.1253 |
| 136.2 | A | 0.1204 | 0.688 | -0.0230 | 0.0548 |
| 136.8 | A | 0.2127 | 0.611 | -0.0233 | 0.1112 |
| 138.4 | A | 0.2048 | 0.443 | 0.0045 | 0.0879 |
| 140.6 | A | 0.1572 | 0.642 | -0.0064 | 0.0790 |
| 141.3 | A | 0.1860 | 0.603 | -0.0168 | 0.1064 |
| 143.2 | A | 0.2261 | 0.553 | -0.0275 | 0.0757 |
| 146.6 | A | 0.1965 | 0.290 | 0.0358 | 0.0504 |
| 149.4 | A | 0.1263 | 0.514 | -0.0123 | 0.0713 |
| 150.0 | A | 0.1059 | 0.709 | 0.0038 | 0.0596 |
| 151.7 | A | 0.1293 | 0.357 | 0.0043 | 0.0225 |
| 154.2 | A | 0.1998 | 0.447 | -0.0005 | 0.0691 |
| 162.0 | A | 0.2410 | 0.169 | -0.0060 | 0.0307 |
| 163.2 | A | 0.2122 | 0.709 | -0.0375 | 0.1290 |
| 203.1 | A | 0.2636 | 0.591 | -0.0001 | 0.0737 |
| 223.1 | A | 0.4253 | 0.510 | -0.0047 | 0.1057 |
| 227.5 | A | 0.1969 | 1.271 | -0.0156 | 0.1138 |
| 235.9 | A | 0.1375 | 1.486 | 0.0124 | 0.0505 |
| 239.6 | A | 0.3303 | 0.870 | -0.0101 | 0.0734 |
| 243.2 | A | 0.3052 | 1.137 | 0.0411 | 0.1082 |
| 244.7 | A | 0.1456 | 0.590 | -0.0068 | 0.0196 |
| 253.5 | A | 0.3899 | 0.562 | 0.0165 | 0.0781 |
| 256.5 | A | 0.4291 | 0.417 | 0.0147 | 0.0391 |
| 264.8 | A | 0.0847 | 1.260 | -0.0001 | 0.0255 |
| 271.1 | A | 0.2712 | 1.266 | 0.0011 | 0.0750 |
| 274.5 | A | 0.2098 | 0.920 | -0.0058 | 0.0344 |
| 276.0 | A | 0.3669 | 0.300 | -0.0027 | 0.0241 |
| 277.5 | A | 0.0981 | 0.810 | 0.0000 | 0.0185 |
| 278.3 | A | 0.1781 | 0.425 | 0.0149 | 0.0149 |
| 298.3 | A | 0.1616 | 1.111 | 0.0004 | 0.0471 |
| 302.8 | A | 0.2059 | 1.161 | -0.0011 | 0.0491 |
| 304.0 | A | 0.1551 | 1.010 | 0.0048 | 0.0303 |
| 304.6 | A | 0.1527 | 0.652 | 0.0065 | 0.0200 |
| 307.5 | A | 0.0344 | 0.818 | -0.0011 | 0.0056 |
| 312.1 | A | 0.3270 | 1.881 | 0.0167 | 0.1015 |
| 314.2 | A | 0.2357 | 1.324 | 0.0004 | 0.0776 |
| 316.1 | A | 0.1235 | 0.833 | -0.0027 | 0.0145 |
| 318.7 | A | 0.5246 | 1.331 | 0.0156 | 0.1152 |
| 319.9 | A | 0.3147 | 1.511 | 0.0093 | 0.0830 |
| 322.5 | A | 0.3041 | 0.503 | 0.0002 | 0.0245 |
| 325.7 | A | 0.2640 | 0.470 | -0.0103 | 0.0202 |
| 329.2 | A | 0.1887 | 0.772 | -0.0124 | 0.0197 |
| 336.6 | A | 0.2137 | 0.572 | 0.0060 | 0.0201 |
| 339.1 | A | 0.2805 | 0.746 | -0.0037 | 0.0274 |
| 341.1 | A | 0.2396 | 1.290 | -0.0061 | 0.0455 |
| 351.0 | A | 0.2582 | 1.584 | -0.0081 | 0.0448 |

Together with the electrons' part, the tensor at zero strain is:

```
-0.770  -1.445   1.821
 0.854   0.844   0.128
 0.394   0.490   0.174
-0.464   0.475   1.266
 2.045  -0.322   0.439
-0.805   0.836   0.321
```

So r₅₁ is 0.057 from the electrons plus 1.989 from the ions, or 2.045 pm/V. The bound on d gives an error of 0.020, an error of 0.551 Å² in each atom's Raman slopes 0.480, the tests of the frequencies 0.006 and the error of ε∞ 0.020, which is 0.481 in quadrature. A slow field also strains the crystal, which adds a part that isn't included. The light's frequency is taken as zero.

The error bars are numerical, and rounded up. They leave out the functional's own error, which is usually the larger, and all effects of temperature.
